# Excerpts of the magnetic runs: Yb4Pb3Se3N12 (part 1 of 3)

The nominal charges in Yb4Pb3Se3N12 are Yb +3, Pb +4, Se +4 and N -3.

Starting structure, polymorph F1 (state F1-1), from a relaxation in r²SCAN+rVV10 that didn't meet its tolerances
atoms  volume (Å³ an atom)
44     21.430

Our DFT code, linear response in r²SCAN+U, polymorph F1, in a first state, with U in = Yb 4.0 eV, cell repeated 2×1×1
Crystal: 88 atoms, lattice volume = 1885.822 Å³
Yb (atom 30 and its equivalents): n₀ = 13.0322, χ₀ = -0.1191 eV⁻¹, χ = -0.0773 eV⁻¹, U = 4.509 eV
Yb (atom 31 and its equivalents): n₀ = 13.0509, χ₀ = -0.3950 eV⁻¹, χ = -0.1173 eV⁻¹, U = 5.976 eV
Yb (atom 32 and its equivalents): n₀ = 13.0897, χ₀ = -1.4720 eV⁻¹, χ = -0.1493 eV⁻¹, U = 6.022 eV
Yb (atom 33 and its equivalents): n₀ = 13.0314, χ₀ = -0.1046 eV⁻¹, χ = -0.0721 eV⁻¹, U = 4.289 eV
Yb (atom 34 and its equivalents): n₀ = 13.0325, χ₀ = -0.1096 eV⁻¹, χ = -0.0740 eV⁻¹, U = 4.359 eV
Yb (atom 35 and its equivalents): n₀ = 13.0940, χ₀ = -1.4970 eV⁻¹, χ = -0.1495 eV⁻¹, U = 6.022 eV
Yb (atom 36 and its equivalents): n₀ = 13.0563, χ₀ = -0.5562 eV⁻¹, χ = -0.1254 eV⁻¹, U = 6.170 eV
Yb (atom 37 and its equivalents): n₀ = 13.0308, χ₀ = -0.1118 eV⁻¹, χ = -0.0747 eV⁻¹, U = 4.409 eV

Our DFT code, linear response in r²SCAN+U, polymorph F1, in the lowest state of an earlier search, with U in = Yb 5.22 eV, cell repeated 2×1×1
Crystal: 88 atoms, lattice volume = 1885.822 Å³
Yb (atom 30 and its equivalents): n₀ = 13.0038, χ₀ = -0.0402 eV⁻¹, χ = -0.0364 eV⁻¹, U = 2.613 eV
Yb (atom 31 and its equivalents): n₀ = 13.0033, χ₀ = -0.0438 eV⁻¹, χ = -0.0388 eV⁻¹, U = 2.888 eV
Yb (atom 32 and its equivalents): n₀ = 13.0087, χ₀ = -0.0688 eV⁻¹, χ = -0.0537 eV⁻¹, U = 4.062 eV
Yb (atom 33 and its equivalents): n₀ = 13.0040, χ₀ = -0.0394 eV⁻¹, χ = -0.0357 eV⁻¹, U = 2.595 eV
Yb (atom 34 and its equivalents): n₀ = 13.0044, χ₀ = -0.0401 eV⁻¹, χ = -0.0362 eV⁻¹, U = 2.644 eV
Yb (atom 35 and its equivalents): n₀ = 13.0134, χ₀ = -0.0949 eV⁻¹, χ = -0.0658 eV⁻¹, U = 4.649 eV
Yb (atom 36 and its equivalents): n₀ = 13.0049, χ₀ = -0.0522 eV⁻¹, χ = -0.0444 eV⁻¹, U = 3.374 eV
Yb (atom 37 and its equivalents): n₀ = 13.0034, χ₀ = -0.0392 eV⁻¹, χ = -0.0357 eV⁻¹, U = 2.550 eV

Our DFT code, linear response in r²SCAN+U, polymorph F1, in the lowest state of an earlier search, with U in = Yb 3.17 eV, cell repeated 2×1×1
Crystal: 88 atoms, lattice volume = 1885.822 Å³
The response gave no U.

Mean energy of the shell's filled levels (eV), polymorph F1, and the U at which r²SCAN+U meets HSE06: U in + (HSE06 − at U in) / (at U in + 1 − at U in)
element  measured from                      HSE06   at U in  at U in + 1  U (eV)
Yb       the mean of the filled N p levels  -0.154  0.901    0.015        4.36

Our DFT code, linear response in r²SCAN+U, polymorph F1, in the lowest state of the search below, with U in = Yb 4.36 eV, cell repeated 2×1×1
Crystal: 88 atoms, lattice volume = 1885.822 Å³
The response gave no U.

Mean energy of the shell's filled levels (eV), polymorph F1, and the U at which r²SCAN+U meets HSE06: U in + (HSE06 − at U in) / (at U in + 1 − at U in)
element  measured from                      HSE06   at U in  at U in + 1  U (eV)
Yb       the mean of the filled N p levels  -0.154  -0.163   -0.935       4.35

U by element, polymorph F1. The U used comes from the state before the last search, as the mean over that element's sites, and the last column is how far it moves when recalculated in that search's lowest state
element  U used (eV)  from              change (eV)
Yb       4.36         matched to HSE06  -0.01

Occupation-matrix control in r²SCAN+U, polymorph F1, Yb with 13 electrons: 11 of 11 starts converged (its two orbital bases give 11 distinct high-spin fillings), and the lowest 10 are listed.
  
start                                                                                     above lowest (eV an ion)  gap (eV)  moments (μB)
↑ z3 xz2 yz2 z(x2-y2) xyz x(x2-3y2) y(3x2-y2), ↓ z3 yz2 z(x2-y2) xyz x(x2-3y2) y(3x2-y2)  0.0000                    0.00      Yb |m| 0.92 to 0.96
↑ x3 y3 z3 x(y2-z2) y(z2-x2) z(x2-y2) xyz, ↓ y3 z3 x(y2-z2) y(z2-x2) z(x2-y2) xyz         0.0004                    0.00      Yb |m| 0.91 to 0.96
↑ x3 y3 z3 x(y2-z2) y(z2-x2) z(x2-y2) xyz, ↓ x3 y3 x(y2-z2) y(z2-x2) z(x2-y2) xyz         0.0005                    0.00      Yb |m| 0.91 to 0.96
↑ z3 xz2 yz2 z(x2-y2) xyz x(x2-3y2) y(3x2-y2), ↓ z3 xz2 yz2 z(x2-y2) xyz y(3x2-y2)        0.0005                    0.00      Yb |m| 0.91 to 0.96
↑ z3 xz2 yz2 z(x2-y2) xyz x(x2-3y2) y(3x2-y2), ↓ z3 xz2 yz2 z(x2-y2) xyz x(x2-3y2)        0.0006                    0.00      Yb |m| 0.91 to 0.96
↑ x3 y3 z3 x(y2-z2) y(z2-x2) z(x2-y2) xyz, ↓ x3 z3 x(y2-z2) y(z2-x2) z(x2-y2) xyz         0.0007                    0.00      Yb |m| 0.92 to 0.96
↑ z3 xz2 yz2 z(x2-y2) xyz x(x2-3y2) y(3x2-y2), ↓ z3 xz2 z(x2-y2) xyz x(x2-3y2) y(3x2-y2)  0.0009                    0.00      Yb |m| 0.92 to 0.96
↑ x3 y3 z3 x(y2-z2) y(z2-x2) z(x2-y2) xyz, ↓ x3 y3 z3 x(y2-z2) z(x2-y2) xyz               0.0606                    0.02      Yb |m| 0.91 to 0.98
↑ x3 y3 z3 x(y2-z2) y(z2-x2) z(x2-y2) xyz, ↓ x3 y3 z3 y(z2-x2) z(x2-y2) xyz               0.0614                    0.02      Yb |m| 0.91 to 0.98
↑ x3 y3 z3 x(y2-z2) y(z2-x2) z(x2-y2) xyz, ↓ x3 y3 z3 x(y2-z2) y(z2-x2) xyz               0.0889                    0.00      Yb |m| 0.91 to 1.00

The routes to the ground state at that U, polymorph F1. Each is named for its start, which the run is free to leave. The fillings tried have the nominal charge's count of electrons, or one within an electron of it. Where none of them beat the state that the search began with, an element's lowest filling is that state's
route                          E (eV)         gap (eV)  moments (μB)
lowest of all                  -224099.26568  0.0       Yb +0.96,+0.95,+0.92,+0.96,+0.96,+0.92,+0.94,+0.96
each element's lowest filling  -224099.26567  0.0       Yb +0.96,+0.95,+0.92,+0.96,+0.96,+0.92,+0.94,+0.96
Our code's search              not converged            none
U-ramping                      not converged            none

Unlike fillings after relaxation of the cell and atoms in r²SCAN+U+D4, polymorph F1. The spin orders are calculated on filling 1
state      atoms  volume (Å³ an atom)  space group  E (eV)         gap (eV)  moments (μB)
filling 1  44     21.594               P1           -224105.34342  0.665     Yb +0.98,+0.97,+0.97,+0.98,+0.98,+0.97,+0.97,+0.98
filling 2  44     21.592               P1           -224105.3409   0.665     Yb +0.98,+0.97,+0.97,+0.98,+0.98,+0.97,+0.97,+0.98

The primitive cell to which the supercells and wavevectors below refer, and its spins, polymorph F1
a =   6.0628  -0.0624   0.0016  (Å; length 6.063)
b =   1.2998   5.9221   0.0064  (Å; length 6.063)
c =   0.6807   2.8990  26.4065  (Å; length 26.574)
element  fractional position   moment (μB)
Yb       0.8047 0.0756 0.1445  +0.97
Yb       0.8051 0.6849 0.9024  +0.97
Yb       0.3017 0.0918 0.0976  +0.97
Yb       0.3093 0.7160 0.8550  +0.97
Yb       0.3082 0.5722 0.1446  +0.97
Yb       0.3165 0.1965 0.9020  +0.97
Yb       0.8123 0.6026 0.0971  +0.97
Yb       0.8127 0.2127 0.8550  +0.97

Collinear spin orders in r²SCAN+U, polymorph F1, with the occupation matrices held (which in tests changed such energies by up to about a third): the lowest 14 of 35, each against parallel spins in its own supercell (rows of the matrix on the primitive cell)
supercell    spins             above parallel (meV a primitive cell)  gap (eV)
110/020/001  uuuuudduddddduud  -12.827                                0.14
110/020/001  uddduuudduuudddu  -12.742                                0.14
110/020/001  ududdudddududduu  -12.613                                0.14
110/020/001  duddddududuuuudu  -12.211                                0.14
100/010/001  udduuddu          -12.191                                0.69
100/010/001  uudduudd          -12.142                                0.69
100/010/001  uududdud          -11.825                                0.73
100/010/001  uudddduu          -11.774                                0.73
101/011/002  duududduudduduud  -11.740                                0.14
110/020/001  udddduuuduuuuddd  -11.736                                0.14
100/010/001  ududdudu          -11.716                                0.73
100/010/001  uuuudddd          -11.716                                0.73
100/020/001  udddudduuuudduud  -11.710                                0.54
100/010/001  uuuddddu          -11.664                                0.73

The order that is called the lowest from here on, polymorph F1
uuuuudduddddduud in 110/020/001

Heisenberg fit, E = −Σ J s·s′ over pairs of unit spins within 13.5 Å, polymorph F1: 35 orders, rms energy 10.523 meV, rms miss of an order that is left out 0.954 meV
pair   distance (Å)  pairs a cell  J (meV)         error (meV)
Yb–Yb  3.24–3.31     16            -0.338          0.034
Yb–Yb  3.80–3.85     8             -0.091          0.036
Yb–Yb  4.60–4.71     6             -0.119          0.050
Yb–Yb  4.80–4.81     2             -0.649          0.105
Yb–Yb  5.14–5.17     2             -0.010          0.086
Yb–Yb  6.06–6.06     16            -0.065          0.013
Yb–Yb  6.29–6.43     20            -0.027          0.029
Yb–Yb  6.97–7.11     20            -0.007          0.018
Yb–Yb  7.36–7.47     16            not determined
Yb–Yb  7.64–7.65     10            not determined
Yb–Yb  7.88–8.03     8             not determined
Yb–Yb  8.54–8.56     4             not determined
Yb–Yb  8.89–9.04     36            not determined
Yb–Yb  9.14–9.25     20            not determined
Yb–Yb  9.41–9.41     8             not determined
Yb–Yb  9.67–9.78     24            not determined
Yb–Yb  9.92–10.07    20            not determined
Yb–Yb  10.15–10.34   16            not determined
Yb–Yb  10.36–10.37   4             not determined
Yb–Yb  10.63–10.82   7             not determined
Yb–Yb  10.85–10.85   1             not determined
Yb–Yb  11.06–11.17   16            not determined
Yb–Yb  11.38–11.50   16            not determined
Yb–Yb  11.70–11.81   24            not determined
Yb–Yb  11.90–12.03   32            not determined
Yb–Yb  12.12–12.13   20            not determined
Yb–Yb  12.40–12.60   20            not determined
Yb–Yb  12.71–12.72   8             not determined
Yb–Yb  13.08–13.26   24            not determined
Yb–Yb  13.37–13.50   26            not determined




Classical Monte Carlo on the fitted couplings, without anisotropy, polymorph F1. Those that aren't determined keep the damped fit's own values. The order parameter m is the root of the spins' share in their strongest wavevector, and the other columns are the largest cell's. χ is from the net moment's mean square with nothing subtracted, so in a cell with a net moment it grows with the cell
T (K)  m, 576 spins  m, 1024 spins  m, 2304 spins  C (k_B a spin)  χ (μB/T a spin)  net moment / saturation  wavevector
0.222  0.715         0.873          0.734          1.25            0.02             0.003                    0.333 0.333 0.5
0.294  0.762         0.810          0.874          0.78            0.0177           0.003                    0.333 0.333 0
0.39   0.739         0.708          0.666          1.07            0.0182           0.004                    0.333 0.333 0
0.518  0.780         0.669          0.665          1.12            0.0187           0.004                    0.333 0.333 0.5
0.687  0.701         0.720          0.660          1.26            0.0172           0.005                    0.333 0.333 0
0.912  0.613         0.595          0.644          1.11            0.0178           0.005                    0.333 0.333 0
1.21   0.553         0.394          0.487          1.57            0.0184           0.006                    0.333 0.333 0
1.61   0.392         0.283          0.234          1.24            0.0183           0.007                    0.333 0.333 0.5
2      0.305         0.227          0.168          0.86            0.0199           0.008                    0.333 0.333 0.5
2.64   0.240         0.188          0.132          0.65            0.0167           0.009                    0.25 0.333 0

Peaks in that Monte Carlo, polymorph F1
spins  peak of m's variance (K)  maximum of smoothed C (K)  its height (k_B a spin)
576    0.64                      1.21                       1.68
1024   1.08                      1.21                       1.59
2304   0.7                       1.21                       1.49
peak of m's variance for 8 sets of couplings drawn from the fit's errors, each cooled through half as many temperatures, 576 spins (K): 0.32, 0.89, 0.43, 0.47, 0.78, 0.43, 0.31, 0.87
their standard deviation (K): 0.24
m at the lowest temperature (0.222 K), from the smallest cell to the largest: 0.715, 0.873, 0.734
the largest cell's strongest wavevector at the 17 temperatures below the peak: 0.333 0.333 0.5 at 9; 0.333 0.333 0 at 8
its highest m there: 0.891
changes of that wavevector where m > 0.7: 0.24–0.26 K, [0.333, 0.333, 0.5] to [0.333, 0.333, 0.0]
m stays large well above the peak of its variance, so that peak may lie below the temperature at which the order is lost

The lowest order after its own relaxation in r²SCAN+U+D4, polymorph F1. A supercell has its own k-mesh, so this energy doesn't compare with the primitive cell's
state         atoms  volume (Å³ an atom)  space group  E (eV)         gap (eV)  moments (μB)
lowest order  88     21.681               P1           -448209.69311  0.408     Yb |m| 0.96 to 0.97



Our DFT code, the run with spin–orbit coupling, polymorph F1. Fully relativistic potentials give this energy a zero of its own.
  R²SCAN+U gives a shell that isn't half full too little orbital moment, in an f shell by several times, so its orbital and total
  moments here are unreliable
Magnetization: |M| = 0.0000 μB,  M = (-0.0000, +0.0000, -0.0000) μB
E sigma→0 (E₀):  -447379.230335 eV
--- Hubbard shell moments (per corrected site; Tr N in electrons; μ in μ_B) ---
  shell 0 (Yb): Tr N=13.0073  μ_S=(+0.8727, +0.0010, -0.0001)  μ_L=(+0.6024, -0.0037, +0.0025)  μ=(+1.4751, -0.0027, +0.0025)
  shell 1 (Yb): Tr N=13.0104  μ_S=(+0.8669, -0.0004, +0.0001)  μ_L=(+0.5757, -0.0239, -0.0123)  μ=(+1.4426, -0.0243, -0.0122)
  shell 2 (Yb): Tr N=13.0140  μ_S=(+0.8640, -0.0004, -0.0000)  μ_L=(+0.5728, -0.0282, +0.0137)  μ=(+1.4368, -0.0286, +0.0137)
  shell 3 (Yb): Tr N=13.0071  μ_S=(+0.8696, +0.0014, +0.0001)  μ_L=(+0.5706, +0.0075, +0.0009)  μ=(+1.4402, +0.0089, +0.0010)
  shell 4 (Yb): Tr N=13.0075  μ_S=(+0.8692, +0.0012, -0.0001)  μ_L=(+0.5705, +0.0070, -0.0015)  μ=(+1.4397, +0.0082, -0.0016)
  (the other shells' lines are left out)

Our DFT code, high-frequency dielectric response in HSE06, polymorph F1
The run gave no tensor, so it sets no share of exact exchange, and the final method is HSE06+D4.

The calculations on polymorph F1 stopped here
The hybrid's relaxation didn't end.

Starting structure, polymorph S26, from a relaxation in r²SCAN+rVV10 that didn't meet its tolerances
atoms  volume (Å³ an atom)
22     21.643

Our DFT code, linear response in r²SCAN+U, polymorph S26, in a first state, with U in = Yb 4.0 eV, cell repeated 2×2×1
Crystal: 88 atoms, lattice volume = 1904.571 Å³
The response gave no U.

Mean energy of the shell's filled levels (eV), polymorph S26, and the U at which r²SCAN+U meets HSE06: U in + (HSE06 − at U in) / (at U in + 1 − at U in)
element  measured from                      HSE06  at U in  at U in + 1  U (eV)
Yb       the mean of the filled N p levels  0.077  0.34     -0.387       4.36

Our DFT code, linear response in r²SCAN+U, polymorph S26, in the lowest state of the search below, with U in = Yb 4.36 eV, cell repeated 2×2×1
Crystal: 88 atoms, lattice volume = 1904.571 Å³
The response gave no U.

Mean energy of the shell's filled levels (eV), polymorph S26, and the U at which r²SCAN+U meets HSE06: U in + (HSE06 − at U in) / (at U in + 1 − at U in)
element  measured from                      HSE06  at U in  at U in + 1  U (eV)
Yb       the mean of the filled N p levels  0.078  0.029    -0.699       4.29

U by element, polymorph S26. The U used comes from the state before the last search, as the mean over that element's sites, and the last column is how far it moves when recalculated in that search's lowest state
element  U used (eV)  from              change (eV)
Yb       4.36         matched to HSE06  -0.07

Occupation-matrix control in r²SCAN+U, polymorph S26, Yb with 13 electrons: 11 of 11 starts converged (its two orbital bases give 11 distinct high-spin fillings), and the lowest 10 are listed.
  
start                                                                                     above lowest (eV an ion)  gap (eV)  moments (μB)
↑ x3 y3 z3 x(y2-z2) y(z2-x2) z(x2-y2) xyz, ↓ y3 z3 x(y2-z2) y(z2-x2) z(x2-y2) xyz         0.0000                    0.06      Yb |m| 0.93 to 0.98
↑ x3 y3 z3 x(y2-z2) y(z2-x2) z(x2-y2) xyz, ↓ x3 z3 x(y2-z2) y(z2-x2) z(x2-y2) xyz         0.0000                    0.06      Yb |m| 0.93 to 0.98
↑ z3 xz2 yz2 z(x2-y2) xyz x(x2-3y2) y(3x2-y2), ↓ z3 xz2 yz2 z(x2-y2) xyz x(x2-3y2)        0.0000                    0.06      Yb |m| 0.93 to 0.98
↑ z3 xz2 yz2 z(x2-y2) xyz x(x2-3y2) y(3x2-y2), ↓ z3 yz2 z(x2-y2) xyz x(x2-3y2) y(3x2-y2)  0.0583                    0.04      Yb |m| 0.93 to 0.99
↑ x3 y3 z3 x(y2-z2) y(z2-x2) z(x2-y2) xyz, ↓ x3 y3 z3 y(z2-x2) z(x2-y2) xyz               0.0587                    0.04      Yb |m| 0.93 to 0.99
↑ x3 y3 z3 x(y2-z2) y(z2-x2) z(x2-y2) xyz, ↓ x3 y3 z3 x(y2-z2) z(x2-y2) xyz               0.0587                    0.04      Yb |m| 0.93 to 0.99
↑ z3 xz2 yz2 z(x2-y2) xyz x(x2-3y2) y(3x2-y2), ↓ z3 xz2 z(x2-y2) xyz x(x2-3y2) y(3x2-y2)  0.0588                    0.04      Yb |m| 0.93 to 0.99
↑ x3 y3 z3 x(y2-z2) y(z2-x2) z(x2-y2) xyz, ↓ x3 y3 z3 x(y2-z2) y(z2-x2) xyz               0.0903                    0.00      Yb |m| 0.93 to 1.00
↑ x3 y3 z3 x(y2-z2) y(z2-x2) z(x2-y2) xyz, ↓ x3 y3 x(y2-z2) y(z2-x2) z(x2-y2) xyz         0.0958                    0.04      Yb |m| 0.92 to 0.98
↑ x3 y3 z3 x(y2-z2) y(z2-x2) z(x2-y2) xyz, ↓ x3 y3 z3 x(y2-z2) y(z2-x2) z(x2-y2)          0.1039                    0.03      Yb |m| 0.94 to 1.00

The routes to the ground state at that U, polymorph S26. Each is named for its start, which the run is free to leave. The fillings tried have the nominal charge's count of electrons, or one within an electron of it. Where none of them beat the state that the search began with, an element's lowest filling is that state's
route                          E (eV)         gap (eV)  moments (μB)
lowest of all                  -112050.67194  0.095     Yb +0.97,-0.97,-0.95,+0.96
each element's lowest filling  -112050.67002  0.056     Yb +0.96,+0.98,+0.93,+0.96
Our code's search              -112050.67194  0.095     Yb +0.97,-0.97,-0.95,+0.96
U-ramping                      not converged            none

Unlike fillings after relaxation of the cell and atoms in r²SCAN+U+D4, polymorph S26. The spin orders are calculated on filling 1
state      atoms  volume (Å³ an atom)  space group  E (eV)         gap (eV)  moments (μB)
filling 1  22     21.83                P1           -112052.4796   0.49      Yb +0.97,+0.97,+0.97,+0.97
filling 2  22     21.878               P1           -112052.47917  0.49      Yb +0.97,+0.97,+0.97,+0.97

The primitive cell to which the supercells and wavevectors below refer, and its spins, polymorph S26
a =   3.8854   0.0013   0.0112  (Å; length 3.885)
b =  -0.0010   4.6940  -0.1302  (Å; length 4.696)
c =  -0.1372  -0.7775  26.3539  (Å; length 26.366)
element  fractional position   moment (μB)
Yb       0.7481 0.0747 0.1387  +0.97
Yb       0.2445 0.9826 0.8547  +0.97
Yb       0.2474 0.5610 0.0953  +0.97
Yb       0.7451 0.4964 0.9000  +0.96

Collinear spin orders in r²SCAN+U, polymorph S26, with the occupation matrices held (which in tests changed such energies by up to about a third): the lowest 14 of 42, each against parallel spins in its own supercell (rows of the matrix on the primitive cell)
supercell    spins         above parallel (meV a primitive cell)  gap (eV)
100/011/002  uduududd      -5.279                                 0.21
100/011/002  uuuddddu      -5.221                                 0.21
100/011/002  uudddduu      -5.165                                 0.20
100/011/002  udduduud      -5.161                                 0.21
101/011/002  uuuddddu      -4.740                                 0.21
100/010/001  uddu          -4.739                                 0.59
101/011/002  uuuudddd      -4.732                                 0.21
100/011/002  uuuudddd      -4.731                                 0.21
101/011/003  uududduuddud  -4.711                                 0.43
100/010/001  uudd          -4.707                                 0.60
101/011/003  udduudddduuu  -4.706                                 0.43
100/011/003  uududduududd  -4.705                                 0.19
100/011/002  ududdudu      -4.704                                 0.20
100/011/003  uududduuuudd  -4.694                                 0.19

The order that is called the lowest from here on, polymorph S26
uduududd in 100/011/002

Orders of polymorph S26 that are left out of that ranking and of the fit
supercell    spins  above parallel (meV a primitive cell)  why
100/010/001  uudu   -1.176                                 It lies far off the others' fit, as when an f shell's orbitals turn.
100/010/001  uddd   -1.113                                 It lies far off the others' fit, as when an f shell's orbitals turn.
100/010/001  uduu   -3.556                                 It lies far off the others' fit, as when an f shell's orbitals turn.
100/010/001  uuud   -3.630                                 It lies far off the others' fit, as when an f shell's orbitals turn.
warning: These orders are sound, and no f shell turned. They lie off the fit because it pools unlike pairs of nearly equal length, so its couplings and the Monte Carlo on them are unreliable.


Our DFT code, HSE06, polymorph S26, the lowest order, run in supercell 100/011/002
Crystal: 44 atoms, lattice volume = 960.516 Å³
Magnetization: 0.0000 μB (246.0000 up, 246.0000 down)
Absolute magnetization: 8.1779 μB (∫|ρ↑−ρ↓|, with the PAW one-centre terms)
E sigma→0 (E₀):  -223871.518877 eV

Our DFT code, HSE06, polymorph S26, a rival (uuuddddu in 100/011/002), run in supercell 100/011/002
Crystal: 44 atoms, lattice volume = 960.516 Å³
Magnetization: 0.0000 μB (246.0000 up, 246.0000 down)
Absolute magnetization: 8.1742 μB (∫|ρ↑−ρ↓|, with the PAW one-centre terms)
E sigma→0 (E₀):  -223871.518774 eV

That rival above the lowest order, polymorph S26. It is the closest among the orders that fit one supercell with the lowest, kept their moments before the hybrid and differ from it in the fitted pairs' alignments. The hybrid's difference is rounded to a hundredth of a meV
functional  meV a primitive cell
r²SCAN+U    0.058
HSE06       0.050



The lowest order after its own relaxation in r²SCAN+U+D4, polymorph S26. A supercell has its own k-mesh, so this energy doesn't compare with the primitive cell's
state         atoms  volume (Å³ an atom)  space group  E (eV)         gap (eV)  moments (μB)
lowest order  44     21.847               P1           -224104.81401  0.373     Yb +0.97,-0.97,+0.97,+0.96,-0.97,+0.97,-0.97,-0.96



Our DFT code, the run with spin–orbit coupling, polymorph S26. Fully relativistic potentials give this energy a zero of its own.
  R²SCAN+U gives a shell that isn't half full too little orbital moment, in an f shell by several times, so its orbital and total
  moments here are unreliable
Magnetization: |M| = 0.0000 μB,  M = (+0.0000, +0.0000, +0.0000) μB
E sigma→0 (E₀):  -223689.503377 eV
--- Hubbard shell moments (per corrected site; Tr N in electrons; μ in μ_B) ---
  shell 0 (Yb): Tr N=13.0070  μ_S=(+0.8724, -0.0000, -0.0000)  μ_L=(+0.5928, +0.0001, -0.0000)  μ=(+1.4652, +0.0001, -0.0000)
  shell 1 (Yb): Tr N=13.0057  μ_S=(-0.8718, -0.0001, -0.0002)  μ_L=(-0.5818, -0.0018, -0.0004)  μ=(-1.4536, -0.0019, -0.0006)
  shell 2 (Yb): Tr N=13.0087  μ_S=(+0.8714, -0.0000, -0.0000)  μ_L=(+0.6041, +0.0000, -0.0001)  μ=(+1.4755, +0.0000, -0.0001)
  shell 3 (Yb): Tr N=13.0101  μ_S=(+0.8698, -0.0002, +0.0001)  μ_L=(+0.6217, -0.0045, +0.0007)  μ=(+1.4915, -0.0047, +0.0008)
  shell 4 (Yb): Tr N=13.0070  μ_S=(-0.8724, +0.0000, +0.0000)  μ_L=(-0.5928, -0.0001, +0.0000)  μ=(-1.4652, -0.0001, +0.0000)
  (the other shells' lines are left out)

Our DFT code, high-frequency dielectric tensor by linear response in HSE06, polymorph S26, and the hybrid's share of exact exchange
  6.715   -0.002    0.011
 -0.002    7.899   -0.121
  0.012   -0.121    2.781
3 / trace = 3 / 17.395 = 0.172
Our DFT code warned that the k-mesh looks too coarse for this response.


The lowest order's own cell after that relaxation, and its moments over 0.3 μB, polymorph S26
a =  -3.8899  -0.0013  -0.0128  (Å; length 3.890)
b =  -0.0022   9.3546  -0.2626  (Å; length 9.358)
c =   0.1278  -3.8965 -26.2293  (Å; length 26.517)
element  fractional position   moment (μB)
Yb       0.2504 0.9687 0.8617  +0.98
Yb       0.7532 0.5636 0.1447  -0.98
Yb       0.7508 0.2332 0.9046  +0.98
Yb       0.2527 0.7984 0.1002  +0.97
Yb       0.2504 0.4687 0.8617  -0.98
Yb       0.7532 0.0636 0.1447  +0.98
Yb       0.7508 0.7332 0.9046  -0.98
Yb       0.2527 0.2984 0.1002  -0.97

Starting structure, polymorph S34, from a relaxation in r²SCAN+rVV10 that didn't meet its tolerances
atoms  volume (Å³ an atom)
22     22.168

Our DFT code, linear response in r²SCAN+U, polymorph S34, in a first state, with U in = Yb 4.0 eV, cell repeated 2×2×1
Crystal: 88 atoms, lattice volume = 1950.791 Å³
The response gave no U.

Mean energy of the shell's filled levels (eV), polymorph S34, and the U at which r²SCAN+U meets HSE06: U in + (HSE06 − at U in) / (at U in + 1 − at U in)
element  measured from                      HSE06  at U in  at U in + 1  U (eV)
Yb       the mean of the filled N p levels  0.094  0.27     -0.465       4.24

Our DFT code, linear response in r²SCAN+U, polymorph S34, in the lowest state of the search below, with U in = Yb 4.24 eV, cell repeated 2×2×1
Crystal: 88 atoms, lattice volume = 1950.791 Å³
The response gave no U.

Mean energy of the shell's filled levels (eV), polymorph S34, and the U at which r²SCAN+U meets HSE06: U in + (HSE06 − at U in) / (at U in + 1 − at U in)
element  measured from                      HSE06  at U in  at U in + 1  U (eV)
Yb       the mean of the filled N p levels  0.094  0.103    -0.618       4.25

U by element, polymorph S34. The U used comes from the state before the last search, as the mean over that element's sites, and the last column is how far it moves when recalculated in that search's lowest state
element  U used (eV)  from              change (eV)
Yb       4.24         matched to HSE06  0.01

Occupation-matrix control in r²SCAN+U, polymorph S34, Yb with 13 electrons: 11 of 11 starts converged (its two orbital bases give 11 distinct high-spin fillings), and the lowest 10 are listed.
  
start                                                                                     above lowest (eV an ion)  gap (eV)  moments (μB)
↑ x3 y3 z3 x(y2-z2) y(z2-x2) z(x2-y2) xyz, ↓ y3 z3 x(y2-z2) y(z2-x2) z(x2-y2) xyz         0.0000                    0.07      Yb |m| 0.93 to 0.97
↑ x3 y3 z3 x(y2-z2) y(z2-x2) z(x2-y2) xyz, ↓ x3 z3 x(y2-z2) y(z2-x2) z(x2-y2) xyz         0.0000                    0.07      Yb |m| 0.93 to 0.97
↑ z3 xz2 yz2 z(x2-y2) xyz x(x2-3y2) y(3x2-y2), ↓ z3 xz2 yz2 z(x2-y2) xyz x(x2-3y2)        0.0000                    0.07      Yb |m| 0.93 to 0.97
↑ z3 xz2 yz2 z(x2-y2) xyz x(x2-3y2) y(3x2-y2), ↓ z3 xz2 yz2 z(x2-y2) xyz y(3x2-y2)        0.0004                    0.07      Yb |m| 0.93 to 0.97
↑ z3 xz2 yz2 z(x2-y2) xyz x(x2-3y2) y(3x2-y2), ↓ z3 xz2 z(x2-y2) xyz x(x2-3y2) y(3x2-y2)  0.0617                    0.04      Yb |m| 0.93 to 0.99
↑ z3 xz2 yz2 z(x2-y2) xyz x(x2-3y2) y(3x2-y2), ↓ z3 yz2 z(x2-y2) xyz x(x2-3y2) y(3x2-y2)  0.0621                    0.04      Yb |m| 0.93 to 0.99
↑ x3 y3 z3 x(y2-z2) y(z2-x2) z(x2-y2) xyz, ↓ x3 y3 z3 x(y2-z2) z(x2-y2) xyz               0.0623                    0.04      Yb |m| 0.93 to 0.99
↑ x3 y3 z3 x(y2-z2) y(z2-x2) z(x2-y2) xyz, ↓ x3 y3 z3 y(z2-x2) z(x2-y2) xyz               0.0627                    0.04      Yb |m| 0.93 to 0.99
↑ x3 y3 z3 x(y2-z2) y(z2-x2) z(x2-y2) xyz, ↓ x3 y3 x(y2-z2) y(z2-x2) z(x2-y2) xyz         0.0884                    0.05      Yb |m| 0.92 to 0.97
↑ x3 y3 z3 x(y2-z2) y(z2-x2) z(x2-y2) xyz, ↓ x3 y3 z3 x(y2-z2) y(z2-x2) xyz               0.0964                    0.00      Yb |m| 0.93 to 1.00

The routes to the ground state at that U, polymorph S34. Each is named for its start, which the run is free to leave. The fillings tried have the nominal charge's count of electrons, or one within an electron of it. Where none of them beat the state that the search began with, an element's lowest filling is that state's
route                          E (eV)         gap (eV)  moments (μB)
lowest of all                  -112050.71984  0.116     Yb -0.97,+0.95,+0.95,-0.96
each element's lowest filling  -112050.71362  0.07      Yb +0.97,+0.93,+0.96,+0.97
Our code's search              -112050.71984  0.116     Yb -0.97,+0.95,+0.95,-0.96
U-ramping                      not converged            none

Unlike fillings after relaxation of the cell and atoms in r²SCAN+U+D4, polymorph S34. The spin orders are calculated on filling 1
state      atoms  volume (Å³ an atom)  space group  E (eV)         gap (eV)  moments (μB)
filling 1  22     21.927               P1           -112052.51302  0.463     Yb +0.97,+0.97,+0.96,+0.97
filling 2  22     22.386               P1           -112052.48426  0.473     Yb +0.97,+0.97,+0.96,+0.97

The same in HSE06+D4, polymorph S34
state      E (eV)         gap (eV)  moments (μB)
filling 1  -111940.54035  1.869     Yb +0.98,+0.98,+0.98,+0.98
filling 2  -111940.52149  1.883     Yb +0.98,+0.98,+0.98,+0.98

The primitive cell to which the supercells and wavevectors below refer, and its spins, polymorph S34
a =   3.8797   0.0001   0.1216  (Å; length 3.882)
b =  -0.0001   4.6998  -0.0132  (Å; length 4.700)
c =   0.3088  -0.9725  26.4682  (Å; length 26.488)
element  fractional position   moment (μB)
Yb       0.0654 0.0090 0.1408  +0.97
Yb       0.1332 0.4568 0.9013  +0.97
Yb       0.5785 0.4982 0.0958  +0.96
Yb       0.6459 0.9473 0.8581  +0.97

Collinear spin orders in r²SCAN+U, polymorph S34, with the occupation matrices held (which in tests changed such energies by up to about a third): the lowest 14 of 44, each against parallel spins in its own supercell (rows of the matrix on the primitive cell)
supercell    spins         above parallel (meV a primitive cell)  gap (eV)
100/011/002  uududdud      -5.623                                 0.18
100/011/002  uudddduu      -5.527                                 0.18
101/011/002  uuuudddd      -5.035                                 0.18
100/011/003  uuuudduuuddd  -5.035                                 0.16
100/011/002  uuuudddd      -5.012                                 0.18
101/011/003  uuduududdudd  -5.003                                 0.39
100/011/003  uuduuduuduud  -5.001                                 0.16
101/011/003  uuuuddduuddd  -4.983                                 0.40
100/011/003  uuuddduuuddd  -4.977                                 0.16
100/010/001  uudd          -4.973                                 0.56
100/010/001  uddu          -4.964                                 0.56
100/011/002  uuuddddu      -4.914                                 0.18
101/011/002  uuduuddu      -4.842                                 0.18
101/011/003  uuuuduuudddd  -4.833                                 0.39
